# A search for the first reaction for F1-1: Co3Mo5F26

Its self-consistent runs, the preliminary ones and those for corrections included. Energies and band edges depend on the cutoff and k-points, and different programs and functionals share no zero
| Program | Functional | Cutoff (eV) | Cell | Å³/atom | k-points | Energy (eV) | Pressure (GPa) | Largest force (eV/Å) |
| --- | --- | --- | --- | --- | --- | --- | --- | --- |
| VASP | r2scan+rvv10 (spin) | 500 | Mo4F20 | 14.004 | 9 | −227.43891 |  | 0.3297 |
| VASP | r2scan+rvv10 (spin) | 600 | Mo4F20 | 13.338 | 9 | −227.47982 | −0.033 | 0.0241 |
| VASP | r2scan+rvv10 (spin) | 600 | Mo4F20 | 13.338 | 34 | −227.47934 | −0.067 | 0.0242 |
| VASP | r2scan+rvv10 | 500 | Mo4F20 | 13.338 | 14 | −226.17374 |  | 0.6537 |
| VASP | r2scan+rvv10 (spin) | 500 | Mo4F20 | 13.338 | 14 | −227.50679 |  | 0.0232 |
| VASP | r2scan+rvv10 (spin) | 500 | Mo4F20 | 13.338 | 14 | −227.61732 |  | 0.2264 |
| VASP | r2scan+rvv10 (spin) | 500 | Mo4F20 | 13.338 | 19 | −227.55127 |  | 0.1337 |
| VASP | r2scan+rvv10 (spin) | 600 | Mo4F20 | 13.338 | 24 | −227.58987 | −0.290 | 0.2327 |
| VASP | r2scan+rvv10 (spin) | 500 | Mo2F6 | 13.770 | 10 | −90.77769 |  | 0.5254 |
| VASP | r2scan+rvv10 (spin) | 600 | Mo2F6 | 13.277 | 6 | −90.96695 | −0.129 | 0.0113 |
| VASP | r2scan+rvv10 | 500 | Mo2F6 | 13.277 | 10 | −87.53663 |  | 0.4971 |
| VASP | r2scan+rvv10 (spin) | 500 | Mo2F6 | 13.277 | 10 | −90.98574 |  | 0.0025 |
| VASP | r2scan+rvv10 (spin) | 500 | Mo2F6 | 13.277 | 10 | −91.04104 |  | 0.0966 |
| VASP | r2scan+rvv10 (spin) | 500 | Mo4F12 | 13.277 | 16 | −182.00778 |  | 0.1097 |
| VASP | r2scan+rvv10 (spin) | 500 | Mo2F6 | 13.277 | 13 | −90.98682 |  | 0.0016 |
| VASP | r2scan+rvv10 (spin) | 500 | Mo4F12 | 13.277 | 16 | −182.04532 |  | 0.0914 |
| VASP | r2scan+rvv10 (spin) | 600 | Mo2F6 | 13.277 | 28 | −91.02405 | −0.836 | 0.1030 |
| VASP | r2scan+rvv10 (spin) | 500 | Co1Mo1F6 | 12.900 | 14 | −77.17605 |  | 0.1025 |
| VASP | r2scan+rvv10 (spin) | 600 | Co1Mo1F6 | 12.525 | 18 | −77.68473 | 0.217 | 0.0330 |
| VASP | r2scan+rvv10 (spin) | 600 | Co1Mo1F6 | 12.525 | 40 | −77.23046 | −0.192 | 0.0865 |
| VASP | r2scan+rvv10 | 500 | Co1Mo1F6 | 12.525 | 30 | −75.30320 |  | 0.3830 |
| VASP | r2scan+rvv10 (spin) | 500 | Co1Mo1F6 | 12.525 | 30 | −77.20940 |  | 0.0932 |
| VASP | r2scan+rvv10 (spin) | 500 | Co1Mo1F6 | 12.525 | 30 | −76.87862 |  | 0.2607 |
| VASP | r2scan+rvv10 (spin) | 500 | Co1Mo1F6 | 12.525 | 30 | −77.78345 |  | 0.0364 |
| VASP | r2scan+rvv10 (spin) | 500 | Co2Mo2F12 | 12.525 | 52 | −155.40467 |  | 0.1014 |
| VASP | r2scan+rvv10 (spin) | 500 | Co1Mo1F6 | 12.525 | 36 | −77.20662 |  | 0.0873 |
| VASP | r2scan+rvv10 (spin) | 500 | Co2Mo2F12 | 12.525 | 15 | −154.58247 |  | 0.4532 |
| VASP | r2scan+rvv10 (spin) | 500 | Co2Mo2F12 | 12.525 | 52 | −154.83948 |  | 0.4315 |
| VASP | r2scan+rvv10 (spin) | 500 | Co2Mo2F12 | 12.525 | 52 | −155.46025 |  | 0.1974 |
| VASP | r2scan+rvv10 (spin) | 600 | Co1Mo1F6 | 12.425 | 14 | −77.80606 | −0.088 | 0.0006 |
| VASP | r2scan+rvv10 (spin) | 600 | Co1Mo1F6 | 12.425 | 40 | −77.45548 | −1.536 | 0.1847 |
| VASP | r2scan+rvv10 (spin) | 600 | Co1Mo1F6 | 12.425 | 78 | −77.80630 | −0.081 | 0.0006 |
| VASP | r2scan+rvv10 (spin) | 500 | Mg4O8 | 9.434 | 8 | −85.56784 |  | 0.1088 |
| VASP | r2scan+rvv10 | 600 | Mg4O8 | 9.289 | 6 | −85.58660 | 0.085 | 0.0065 |
| VASP | r2scan+rvv10 | 600 | Mg4O8 | 9.289 | 22 | −85.58614 | 0.089 | 0.0067 |
| VASP | r2scan+rvv10 (spin) | 500 | Mg1O1 | 9.263 | 16 | −15.89598 |  | 0.0000 |
| VASP | r2scan+rvv10 | 600 | Mg1O1 | 9.173 | 16 | −15.89379 | 0.041 | 0.0000 |
| VASP | r2scan+rvv10 | 600 | Mg1O1 | 9.173 | 47 | −15.89402 | 0.042 | 0.0000 |
| VASP | r2scan+rvv10 (spin) | 500 | Mg12O12 | 9.341 | 7 | −189.66485 |  | 0.0317 |
| VASP | r2scan+rvv10 | 600 | Mg12O12 | 9.227 | 6 | −189.64492 | 0.024 | 0.0032 |
| VASP | r2scan+rvv10 | 600 | Mg12O12 | 9.227 | 14 | −189.64770 | 0.016 | 0.0028 |
| VASP | r2scan+rvv10 (spin) | 500 | Mg8O8 | 9.372 | 8 | −126.07959 |  | 0.0653 |
| VASP | r2scan+rvv10 | 600 | Mg8O8 | 9.251 | 8 | −126.07333 | 0.035 | 0.0068 |
| VASP | r2scan+rvv10 | 600 | Mg8O8 | 9.251 | 21 | −126.07384 | 0.040 | 0.0067 |
| VASP | r2scan+rvv10 (spin) | 500 | Mg2F4 | 10.788 | 20 | −42.61829 |  | 0.0567 |
| VASP | r2scan+rvv10 | 600 | Mg2F4 | 10.663 | 16 | −42.62235 | −0.072 | 0.0026 |
| VASP | r2scan+rvv10 | 600 | Mg2F4 | 10.663 | 63 | −42.62247 | −0.071 | 0.0030 |
| VASP | r2scan+rvv10 (spin) | 500 | Mo4O8 | 10.994 | 15 | −178.68753 |  | 0.0828 |
| VASP | r2scan+rvv10 | 600 | Mo4O8 | 10.893 | 26 | −178.70303 | 0.091 | 0.0279 |
| VASP | r2scan+rvv10 (spin) | 500 | Mo4O8 | 10.893 | 33 | −178.68948 |  | 0.0995 |
| VASP | r2scan+rvv10 | 500 | Mo4O8 | 10.893 | 33 | −178.68948 |  | 0.1004 |
| VASP | r2scan+rvv10 (spin) | 500 | Mo4O8 | 10.893 | 33 | −178.68938 |  | 0.0976 |
| VASP | r2scan+rvv10 (spin) | 500 | Mo4O8 | 10.893 | 33 | −178.68948 |  | 0.1019 |
| VASP | r2scan+rvv10 | 600 | Mo4O8 | 10.893 | 108 | −178.70718 | 0.082 | 0.1043 |
| VASP | r2scan+rvv10 (spin) | 500 | Mg1Mo1F6 | 13.083 | 14 | −72.78976 |  | 0.1172 |
| VASP | r2scan+rvv10 (spin) | 600 | Mg1Mo1F6 | 12.508 | 14 | −72.79730 | −0.011 | 0.0054 |
| VASP | r2scan+rvv10 (spin) | 600 | Mg1Mo1F6 | 12.508 | 40 | −72.79841 | 0.083 | 0.0050 |
| VASP | r2scan+rvv10 | 500 | Mg1Mo1F6 | 12.508 | 18 | −71.52086 |  | 0.0772 |
| VASP | r2scan+rvv10 (spin) | 500 | Mg1Mo1F6 | 12.508 | 18 | −72.80577 |  | 0.0161 |
| VASP | r2scan+rvv10 (spin) | 500 | Mg2Mo2F12 | 12.508 | 28 | −145.61166 |  | 0.0324 |
| VASP | r2scan+rvv10 (spin) | 500 | Mg1Mo1F6 | 12.508 | 20 | −72.80789 |  | 0.0162 |
| VASP | r2scan+rvv10 (spin) | 500 | Mg2Mo2F12 | 12.508 | 9 | −145.62228 |  | 0.0201 |
| VASP | r2scan+rvv10 (spin) | 500 | Mg2Co2F8 | 11.148 | 9 | −95.21455 |  | 0.0889 |
| VASP | r2scan+rvv10 (spin) | 600 | Mg2Co2F8 | 11.052 | 6 | −95.26107 | −0.037 | 0.0052 |
| VASP | r2scan+rvv10 | 500 | Mg2Co2F8 | 11.052 | 9 | −91.23784 |  | 0.8337 |
| VASP | r2scan+rvv10 (spin) | 500 | Mg2Co2F8 | 11.052 | 9 | −95.22455 |  | 0.0151 |
| VASP | r2scan+rvv10 (spin) | 500 | Mg2Co2F8 | 11.052 | 9 | −95.23307 |  | 0.0695 |
| VASP | r2scan+rvv10 (spin) | 500 | Mg4Co4F16 | 11.052 | 9 | −190.40963 |  | 0.0655 |
| VASP | r2scan+rvv10 (spin) | 600 | Mg2Co2F8 | 11.052 | 27 | −95.26960 | −0.030 | 0.0861 |
| VASP | r2scan+rvv10 (spin) | 500 | Mo2O2F4 | 15.241 | 16 | −95.59161 |  | 0.0689 |
| VASP | r2scan+rvv10 (spin) | 600 | Mo2O2F4 | 15.176 | 20 | −95.59929 | 0.033 | 0.0251 |
| VASP | r2scan+rvv10 | 500 | Mo2O2F4 | 15.176 | 30 | −95.53313 |  | 0.0618 |
| VASP | r2scan+rvv10 (spin) | 500 | Mo2O2F4 | 15.176 | 30 | −95.60379 |  | 0.0380 |
| VASP | r2scan+rvv10 (spin) | 500 | Mo2O2F4 | 15.176 | 30 | −95.66115 |  | 0.4059 |
| VASP | r2scan+rvv10 (spin) | 500 | Mo4O4F8 | 15.176 | 22 | −190.83592 |  | 0.8129 |
| VASP | r2scan+rvv10 (spin) | 500 | Mo2O2F4 | 15.176 | 35 | −95.59958 |  | 0.0262 |
| VASP | r2scan+rvv10 (spin) | 500 | Mo4O4F8 | 15.176 | 22 | −191.21641 |  | 0.5408 |
| VASP | r2scan+rvv10 (spin) | 500 | Mo4O4F8 | 15.176 | 18 | −191.31678 |  | 0.4806 |
| VASP | r2scan+rvv10 (spin) | 500 | Mo2O2F4 | 15.176 | 30 | −95.60606 |  | 0.1137 |
| VASP | r2scan+rvv10 (spin) | 500 | Mo4O4F8 | 15.176 | 19 | −191.22682 |  | 0.5720 |
| VASP | r2scan+rvv10 (spin) | 500 | Mo4O4F8 | 15.176 | 24 | −191.72178 |  | 0.6485 |
| VASP | r2scan+rvv10 (spin) | 500 | Mo4O4F8 | 15.176 | 18 | −191.19009 |  | 0.1594 |
| VASP | r2scan+rvv10 (spin) | 600 | Mo4O4F8 | 15.366 | 10 | −191.79313 | 0.006 | 0.0019 |
| VASP | r2scan+rvv10 (spin) | 500 | Co2F4 | 11.497 | 15 | −52.60807 |  | 0.0046 |
| VASP | r2scan+rvv10 (spin) | 600 | Co2F4 | 11.430 | 12 | −52.65727 | 0.070 | 0.0014 |
| VASP | r2scan+rvv10 | 500 | Co2F4 | 11.430 | 15 | −49.04604 |  | 0.0467 |
| VASP | r2scan+rvv10 (spin) | 500 | Co2F4 | 11.430 | 15 | −52.60680 |  | 0.0091 |
| VASP | r2scan+rvv10 (spin) | 500 | Co2F4 | 11.430 | 15 | −52.63915 |  | 0.0025 |
| VASP | r2scan+rvv10 (spin) | 500 | Co4F8 | 11.430 | 9 | −105.24031 |  | 0.0592 |
| VASP | r2scan+rvv10 (spin) | 500 | Co4F8 | 11.430 | 14 | −104.98935 |  | 0.1536 |
| VASP | r2scan+rvv10 (spin) | 500 | Co2F4 | 11.430 | 16 | −52.60465 |  | 0.0093 |
| VASP | r2scan+rvv10 (spin) | 500 | Co4F8 | 11.430 | 9 | −105.25382 |  | 0.1034 |
| VASP | r2scan+rvv10 (spin) | 500 | Co4F8 | 11.430 | 15 | −105.25309 |  | 0.0434 |
| VASP | r2scan+rvv10 (spin) | 600 | Co2F4 | 11.430 | 42 | −52.68891 | −0.208 | 0.0103 |
